# A search under pressure: MnAsTe4F

DFT here is VASP in r²SCAN+rVV10.

S1 at 5 GPa, as DFT relaxed it:
P21/m; a 9.318, b 3.987, c 9.895, α 90.0, β 116.6, γ 90.0
Mn 2e 0.958 0.250 0.845
Te 2e 0.159 0.250 0.414
Te 2e 0.721 0.750 0.100
Te 2e 0.640 0.250 0.813
Te 2e 0.236 0.750 0.669
As 2e 0.566 0.750 0.607
F 2e 0.973 0.750 0.920
Mn has 7 Te/F at 2.11–3.04 Å; As has 3 Te at 2.66–2.71 Å; Te–Te contacts of 2.92–3.04 Å.

VASP's OSZICAR for S1 at 5 GPa, and the stress from its OUTCAR, to which the script adds a correction for the finite basis (the Pulay stress):
       N       E                     dE             d eps       ncg     rms          rms(c)
DAV:   1     0.196487440034E+04    0.19649E+04   -0.51242E+04 25672   0.437E+03
DAV:   2     0.204907100904E+03   -0.17600E+04   -0.16430E+04 25792   0.163E+03
DAV:   3    -0.251378200728E+03   -0.45629E+03   -0.43073E+03 30520   0.544E+02
DAV:   4    -0.310038208967E+03   -0.58660E+02   -0.56172E+02 29944   0.161E+02
DAV:   5    -0.313960184576E+03   -0.39220E+01   -0.36959E+01 30088   0.504E+01
DAV:   6    -0.314343358872E+03   -0.38317E+00   -0.36420E+00 31024   0.135E+01    0.450E+01
DAV:   7    -0.294874500065E+03    0.19469E+02   -0.10224E+02 28448   0.135E+02    0.560E+01
DAV:   8    -0.272290671881E+03    0.22584E+02   -0.44259E+01 28936   0.171E+02    0.255E+01
DAV:   9    -0.273695088343E+03   -0.14044E+01   -0.55436E+00 28648   0.189E+01    0.219E+01
DAV:  10    -0.275608902925E+03   -0.19138E+01   -0.13048E+00 30800   0.151E+01    0.153E+01
DAV:  11    -0.276352385125E+03   -0.74348E+00   -0.30819E+00 30560   0.284E+01    0.882E+00
DAV:  12    -0.276555462143E+03   -0.20308E+00   -0.76151E-01 29664   0.679E+00    0.643E+00
DAV:  13    -0.276733815309E+03   -0.17835E+00   -0.87603E-02 30136   0.587E+00    0.287E+00
DAV:  14    -0.276726411080E+03    0.74042E-02   -0.30005E-01 29216   0.739E+00    0.164E+00
DAV:  15    -0.276745777837E+03   -0.19367E-01   -0.62550E-02 28912   0.320E+00    0.688E-01
DAV:  16    -0.276747845356E+03   -0.20675E-02   -0.43239E-03 28632   0.770E-01    0.366E-01
DAV:  17    -0.276747019105E+03    0.82625E-03   -0.27814E-03 29544   0.114E+00    0.190E-01
DAV:  18    -0.276747164174E+03   -0.14507E-03   -0.70576E-04 26800   0.262E-01    0.136E-01
DAV:  19    -0.276747227564E+03   -0.63390E-04   -0.21836E-04 27616   0.154E-01    0.902E-02
DAV:  20    -0.276747222134E+03    0.54297E-05   -0.44765E-05 21408   0.737E-02    0.710E-02
DAV:  21    -0.276747322207E+03   -0.10007E-03   -0.93147E-06 14832   0.688E-02    0.216E-02
DAV:  22    -0.276747344043E+03   -0.21836E-04   -0.21384E-05 17248   0.509E-02    0.135E-02
DAV:  23    -0.276747340006E+03    0.40367E-05   -0.25570E-06 11376   0.431E-02
   1 F= -.27674734E+03 E0= -.27674434E+03  d E =-.600859E-02  mag=     9.9204
  in kB      47.17662    47.02880    46.96717     0.00000     0.00000     0.06963
  external pressure =       47.06 kB  Pullay stress =        0.00 kB

P1 at 5 GPa, as DFT relaxed it:
Pm; a 5.890, b 3.913, c 14.392, α 90.0, β 101.3, γ 90.0
Mn 1b 0.295 0.500 0.757
Mn 1a 0.385 0.000 0.963
Te 1b 0.948 0.500 0.117
Te 1a 0.726 0.000 0.602
Te 1b 0.800 0.500 0.770
Te 1a 0.221 0.000 0.599
Te 1a 0.340 0.000 0.322
Te 1b 0.446 0.500 0.116
Te 1a 0.870 0.000 0.927
Te 1b 0.829 0.500 0.393
As 1a 0.894 0.000 0.253
As 1b 0.274 0.500 0.452
F 1b 0.370 0.500 0.905
F 1a 0.307 0.000 0.807
Mn has 7 Te/F at 2.08–3.00 Å; As has 5 Te at 2.59–2.94 Å; Te–Te contacts of 2.93–3.07 Å.

VASP's OSZICAR for P1 at 5 GPa, and the stress from its OUTCAR, to which the script adds a correction for the finite basis (the Pulay stress):
       N       E                     dE             d eps       ncg     rms          rms(c)
DAV:   1     0.196785761822E+04    0.19679E+04   -0.51113E+04 25720   0.442E+03
DAV:   2     0.205289290293E+03   -0.17626E+04   -0.16430E+04 25896   0.164E+03
DAV:   3    -0.251104842933E+03   -0.45639E+03   -0.43173E+03 30576   0.546E+02
DAV:   4    -0.309339726656E+03   -0.58235E+02   -0.55692E+02 30048   0.160E+02
DAV:   5    -0.313242187952E+03   -0.39025E+01   -0.36604E+01 30288   0.505E+01
DAV:   6    -0.313625366838E+03   -0.38318E+00   -0.36127E+00 30912   0.131E+01    0.461E+01
DAV:   7    -0.298921200135E+03    0.14704E+02   -0.12398E+02 28408   0.134E+02    0.585E+01
DAV:   8    -0.271680632652E+03    0.27241E+02   -0.49379E+01 29488   0.177E+02    0.279E+01
DAV:   9    -0.273344128409E+03   -0.16635E+01   -0.56362E+00 28984   0.198E+01    0.227E+01
DAV:  10    -0.275660469004E+03   -0.23163E+01   -0.19907E+00 30136   0.229E+01    0.138E+01
DAV:  11    -0.276292843224E+03   -0.63237E+00   -0.31585E+00 30400   0.288E+01    0.810E+00
DAV:  12    -0.276341417569E+03   -0.48574E-01   -0.63926E-01 28056   0.668E+00    0.712E+00
DAV:  13    -0.276503934311E+03   -0.16252E+00   -0.10144E-01 29344   0.697E+00    0.405E+00
DAV:  14    -0.276563235571E+03   -0.59301E-01   -0.34077E-01 28816   0.965E+00    0.685E-01
DAV:  15    -0.276561905036E+03    0.13305E-02   -0.60053E-02 28760   0.380E+00    0.103E+00
DAV:  16    -0.276566354320E+03   -0.44493E-02   -0.39894E-03 29432   0.897E-01    0.611E-01
DAV:  17    -0.276566749967E+03   -0.39565E-03   -0.54083E-03 28936   0.166E+00    0.240E-01
DAV:  18    -0.276566958397E+03   -0.20843E-03   -0.15996E-03 27760   0.385E-01    0.119E-01
DAV:  19    -0.276566913035E+03    0.45362E-04   -0.25405E-04 28160   0.210E-01    0.823E-02
DAV:  20    -0.276566839779E+03    0.73256E-04   -0.12480E-04 26424   0.113E-01    0.541E-02
DAV:  21    -0.276566851812E+03   -0.12033E-04   -0.22624E-05 17688   0.788E-02    0.344E-02
DAV:  22    -0.276566892556E+03   -0.40744E-04   -0.19167E-05 16096   0.825E-02    0.143E-02
DAV:  23    -0.276566885889E+03    0.66672E-05   -0.34073E-06 12232   0.333E-02    0.975E-03
DAV:  24    -0.276566882514E+03    0.33751E-05   -0.20703E-06 10856   0.317E-02
   1 F= -.27656688E+03 E0= -.27655928E+03  d E =-.152073E-01  mag=     9.4522
  in kB      47.20822    47.97327    47.71055     0.00000     0.00000     0.00137
  external pressure =       47.63 kB  Pullay stress =        0.00 kB

P2 at 5 GPa, as DFT relaxed it:
Pmm2; a 3.875, b 5.837, c 14.242, α 90.0, β 90.0, γ 90.0
Mn 1a 0.000 0.000 0.237
Mn 1c 0.500 0.000 0.030
Te 1b 0.000 0.500 0.897
Te 1d 0.500 0.500 0.417
Te 1b 0.000 0.500 0.221
Te 1c 0.500 0.000 0.389
Te 1d 0.500 0.500 0.711
Te 1a 0.000 0.000 0.874
Te 1d 0.500 0.500 0.062
Te 1a 0.000 0.000 0.574
As 1c 0.500 0.000 0.710
As 1b 0.000 0.500 0.565
F 1a 0.000 0.000 0.083
F 1c 0.500 0.000 0.181
Mn has 7 Te/F at 2.08–2.96 Å; As has 6 Te at 2.73–3.03 Å; Te–Te contacts of 2.94–3.05 Å.

VASP's OSZICAR for P2 at 5 GPa, and the stress from its OUTCAR, to which the script adds a correction for the finite basis (the Pulay stress):
       N       E                     dE             d eps       ncg     rms          rms(c)
DAV:   1     0.198288724542E+04    0.19829E+04   -0.51156E+04 20528   0.444E+03
DAV:   2     0.211433579150E+03   -0.17715E+04   -0.16489E+04 20528   0.164E+03
DAV:   3    -0.250119086318E+03   -0.46155E+03   -0.43603E+03 24472   0.548E+02
DAV:   4    -0.309080186309E+03   -0.58961E+02   -0.56351E+02 23808   0.161E+02
DAV:   5    -0.313171918003E+03   -0.40917E+01   -0.38389E+01 24184   0.529E+01
DAV:   6    -0.313592258749E+03   -0.42034E+00   -0.39297E+00 24752   0.134E+01    0.453E+01
DAV:   7    -0.296728360613E+03    0.16864E+02   -0.11253E+02 22920   0.131E+02    0.571E+01
DAV:   8    -0.272165893493E+03    0.24562E+02   -0.51365E+01 22856   0.171E+02    0.268E+01
DAV:   9    -0.273567350415E+03   -0.14015E+01   -0.54702E+00 23384   0.182E+01    0.221E+01
DAV:  10    -0.275757276667E+03   -0.21899E+01   -0.20550E+00 24576   0.209E+01    0.132E+01
DAV:  11    -0.276287328542E+03   -0.53005E+00   -0.29395E+00 24120   0.265E+01    0.781E+00
DAV:  12    -0.276391663425E+03   -0.10433E+00   -0.54082E-01 21720   0.419E+00    0.629E+00
DAV:  13    -0.276535015305E+03   -0.14335E+00   -0.11623E-01 23552   0.662E+00    0.284E+00
DAV:  14    -0.276553352030E+03   -0.18337E-01   -0.25653E-01 23792   0.674E+00    0.720E-01
DAV:  15    -0.276553175174E+03    0.17686E-03   -0.42629E-02 23016   0.254E+00    0.919E-01
DAV:  16    -0.276556225549E+03   -0.30504E-02   -0.30943E-03 22920   0.861E-01    0.550E-01
DAV:  17    -0.276555633585E+03    0.59196E-03   -0.59666E-03 23840   0.175E+00    0.216E-01
DAV:  18    -0.276555989834E+03   -0.35625E-03   -0.14551E-03 22480   0.345E-01    0.109E-01
DAV:  19    -0.276555947919E+03    0.41915E-04   -0.30391E-04 21120   0.162E-01    0.633E-02
DAV:  20    -0.276555829311E+03    0.11861E-03   -0.13183E-04 22688   0.103E-01    0.391E-02
DAV:  21    -0.276555848031E+03   -0.18719E-04   -0.62800E-06 10880   0.486E-02    0.239E-02
DAV:  22    -0.276555847835E+03    0.19610E-06   -0.95977E-06 10976   0.486E-02
   1 F= -.27655585E+03 E0= -.27654464E+03  d E =-.224141E-01  mag=     9.4609
  in kB      47.11790    47.27971    47.07480     0.00000     0.00000     0.00000
  external pressure =       47.16 kB  Pullay stress =        0.00 kB

Te3As2 at 5 GPa, as DFT relaxed it:
C2/m; a 13.764, b 3.958, c 9.501, α 90.0, β 96.2, γ 90.0
Te 4i 0.524 0.500 0.284
Te 4i 0.782 0.000 0.342
Te 4i 0.880 0.500 0.042
As 4i 0.612 0.000 0.452
As 4i 0.699 0.500 0.142
As has 5 or 6 Te at 2.67–3.04 Å.

VASP's OSZICAR for Te3As2 at 5 GPa, and the stress from its OUTCAR, to which the script adds a correction for the finite basis (the Pulay stress):
       N       E                     dE             d eps       ncg     rms          rms(c)
DAV:   1    -0.208299704401E+03   -0.20830E+03   -0.27198E+00 12692   0.105E+01    0.203E+00
DAV:   2    -0.208303949002E+03   -0.42446E-02   -0.93871E-02 13269   0.187E+00    0.195E+00
DAV:   3    -0.208304037927E+03   -0.88925E-04   -0.10129E-02 14996   0.575E-01    0.132E+00
DAV:   4    -0.208304373542E+03   -0.33562E-03   -0.43529E-03 14325   0.529E-01    0.147E-01
DAV:   5    -0.208304310926E+03    0.62616E-04   -0.59866E-04 13395   0.212E-01    0.634E-02
DAV:   6    -0.208304280100E+03    0.30826E-04   -0.51555E-05 14717   0.569E-02    0.412E-02
DAV:   7    -0.208304265799E+03    0.14301E-04   -0.16713E-05 11138   0.280E-02    0.122E-02
DAV:   8    -0.208304263783E+03    0.20156E-05   -0.18817E-06  7049   0.972E-03
   1 F= -.20830426E+03 E0= -.20830388E+03  d E =-.763590E-03
  in kB      47.62090    51.95989    49.81165    -0.00000     0.00000     2.66390
  external pressure =       49.80 kB  Pullay stress =        0.00 kB

Te at 5 GPa, as DFT relaxed it:
P3221; a 4.171, b 4.171, c 5.978, α 90.0, β 90.0, γ 120.0
Te 3b 0.713 0.000 0.167
Te–Te contacts of 2.88 Å.

VASP's OSZICAR for Te at 5 GPa, and the stress from its OUTCAR, to which the script adds a correction for the finite basis (the Pulay stress):
       N       E                     dE             d eps       ncg     rms          rms(c)
DAV:   1    -0.755769163775E+02   -0.75577E+02   -0.34103E-01  3416   0.285E+00    0.148E+00
DAV:   2    -0.755801650466E+02   -0.32487E-02   -0.23260E-02  3768   0.687E-01    0.160E+00
DAV:   3    -0.755802226856E+02   -0.57639E-04   -0.61665E-04  3648   0.124E-01    0.157E+00
DAV:   4    -0.755803990764E+02   -0.17639E-03   -0.17170E-03  3352   0.264E-01    0.971E-01
DAV:   5    -0.755805799293E+02   -0.18085E-03   -0.24812E-04  3232   0.934E-02    0.298E-01
DAV:   6    -0.755806056559E+02   -0.25727E-04   -0.14029E-05  3912   0.191E-02    0.256E-01
DAV:   7    -0.755806247298E+02   -0.19074E-04   -0.33273E-06  3256   0.100E-02    0.201E-01
DAV:   8    -0.755806320086E+02   -0.72788E-05   -0.10296E-06  3120   0.536E-03    0.164E-01
DAV:   9    -0.755806384753E+02   -0.64667E-05   -0.20927E-06  3264   0.798E-03    0.104E-01
DAV:  10    -0.755806413604E+02   -0.28851E-05   -0.81552E-07  2568   0.484E-03    0.588E-02
DAV:  11    -0.755806422233E+02   -0.86285E-06   -0.24496E-07  1864   0.288E-03
   1 F= -.75580642E+02 E0= -.75580315E+02  d E =-.653657E-03
  in kB      49.96186    49.96186    48.96371     0.00000     0.00000     0.00000
  external pressure =       49.63 kB  Pullay stress =        0.00 kB

MnTe2 at 5 GPa, as DFT relaxed it:
P-3m1; a 3.819, b 3.819, c 5.660, α 90.0, β 90.0, γ 120.0
Mn 1a 0.000 0.000 0.000
Te 2d 0.333 0.667 0.266
Mn has 6 Te at 2.67 Å.

VASP's OSZICAR for MnTe2 at 5 GPa, and the stress from its OUTCAR, to which the script adds a correction for the finite basis (the Pulay stress):
       N       E                     dE             d eps       ncg     rms          rms(c)
DAV:   1     0.133486989648E+03    0.13349E+03   -0.14079E+04 14736   0.107E+03
DAV:   2    -0.695508357441E+02   -0.20304E+03   -0.19181E+03 14880   0.380E+02
DAV:   3    -0.787969113315E+02   -0.92461E+01   -0.91673E+01 15024   0.886E+01
DAV:   4    -0.788923157531E+02   -0.95404E-01   -0.95354E-01 13568   0.663E+00
DAV:   5    -0.788964819979E+02   -0.41662E-02   -0.41661E-02 12344   0.122E+00
DAV:   6    -0.788966726084E+02   -0.19061E-03   -0.19061E-03 15912   0.459E-01    0.209E+01
DAV:   7    -0.674900734743E+02    0.11407E+02   -0.22860E+01 13696   0.111E+02    0.101E+01
DAV:   8    -0.675284897476E+02   -0.38416E-01   -0.32795E+00 14808   0.357E+01    0.671E+00
DAV:   9    -0.675870539148E+02   -0.58564E-01   -0.17517E-01 14968   0.768E+00    0.511E+00
DAV:  10    -0.676248729067E+02   -0.37819E-01   -0.40876E-01 14536   0.929E+00    0.176E+00
DAV:  11    -0.676535495500E+02   -0.28677E-01   -0.27953E-02 14408   0.303E+00    0.117E+00
DAV:  12    -0.676654516043E+02   -0.11902E-01   -0.12364E-02 14104   0.332E+00    0.526E-01
DAV:  13    -0.676677748245E+02   -0.23232E-02   -0.29776E-03 14592   0.107E+00    0.195E-01
DAV:  14    -0.676679555383E+02   -0.18071E-03   -0.13232E-03 14384   0.475E-01    0.810E-02
DAV:  15    -0.676679395836E+02    0.15955E-04   -0.25114E-04 14992   0.302E-01    0.491E-02
DAV:  16    -0.676679530503E+02   -0.13467E-04   -0.29719E-05 14608   0.753E-02    0.253E-02
DAV:  17    -0.676679557519E+02   -0.27016E-05   -0.15078E-05 14544   0.807E-02    0.128E-02
DAV:  18    -0.676679648077E+02   -0.90559E-05   -0.34575E-06 13704   0.255E-02    0.441E-03
DAV:  19    -0.676679659269E+02   -0.11192E-05   -0.50111E-07  6784   0.189E-02    0.199E-03
DAV:  20    -0.676679667799E+02   -0.85301E-06   -0.27182E-07  6888   0.690E-03
   1 F= -.67667967E+02 E0= -.67665383E+02  d E =-.516750E-02  mag=     3.1817
  in kB      46.96704    46.96704    43.13360     0.00000    -0.00000     0.00000
  external pressure =       45.69 kB  Pullay stress =        0.00 kB

MnF2 at 5 GPa, as DFT relaxed it:
Pbca; a 5.045, b 10.004, c 5.234, α 90.0, β 90.0, γ 90.0
Mn 8c 0.234 0.885 0.966
F 8c 0.999 0.528 0.761
F 8c 0.650 0.296 0.882
Mn has 7 F at 2.06–2.24 Å.

VASP's OSZICAR for MnF2 at 5 GPa, and the stress from its OUTCAR, to which the script adds a correction for the finite basis (the Pulay stress):
       N       E                     dE             d eps       ncg     rms          rms(c)
DAV:   1     0.757570290463E+04    0.75757E+04   -0.10769E+05 14105   0.287E+03
DAV:   2     0.150131469448E+04   -0.60744E+04   -0.57073E+04 14435   0.127E+03
DAV:   3     0.139608811481E+02   -0.14874E+04   -0.13697E+04 20295   0.825E+02
DAV:   4    -0.277503187614E+03   -0.29146E+03   -0.24795E+03 21140   0.420E+02
DAV:   5    -0.337668231190E+03   -0.60165E+02   -0.54743E+02 20910   0.238E+02
DAV:   6    -0.345526526760E+03   -0.78583E+01   -0.75225E+01 22000   0.691E+01    0.341E+01
DAV:   7    -0.245961385763E+03    0.99565E+02   -0.85348E+01 18570   0.106E+02    0.235E+01
DAV:   8    -0.243482798285E+03    0.24786E+01   -0.21396E+01 21090   0.390E+01    0.116E+01
DAV:   9    -0.243095388064E+03    0.38741E+00   -0.50404E+00 21660   0.187E+01    0.635E+00
DAV:  10    -0.243073677404E+03    0.21711E-01   -0.23146E+00 18170   0.169E+01    0.186E+00
DAV:  11    -0.243109138053E+03   -0.35461E-01   -0.33160E-01 21250   0.560E+00    0.108E+00
DAV:  12    -0.243109516914E+03   -0.37886E-03   -0.45766E-02 20900   0.268E+00    0.573E-01
DAV:  13    -0.243109589367E+03   -0.72453E-04   -0.33122E-02 19320   0.231E+00    0.239E-01
DAV:  14    -0.243109787195E+03   -0.19783E-03   -0.39704E-03 20560   0.658E-01    0.157E-01
DAV:  15    -0.243108532514E+03    0.12547E-02   -0.10701E-03 19340   0.393E-01    0.641E-02
DAV:  16    -0.243108531603E+03    0.91097E-06   -0.30880E-04 20150   0.184E-01    0.164E-02
DAV:  17    -0.243108538834E+03   -0.72316E-05   -0.79172E-06 10500   0.480E-02    0.412E-03
DAV:  18    -0.243108534680E+03    0.41550E-05   -0.49411E-06  8910   0.449E-02
   1 F= -.24310853E+03 E0= -.24310853E+03  d E =-.125886E-13  mag=    40.0002
  in kB      36.31336    36.13033    35.92167     0.00000     0.00000     0.00000
  external pressure =       36.12 kB  Pullay stress =        0.00 kB
